# Searches of neighbouring compositions: Ta4Se3O19

DFT here is VASP in r²SCAN+rVV10. “The potential” is a learned interatomic potential.

Ta4Se2O15, as DFT relaxed it:
P1; a 5.482, b 7.593, c 7.648, α 82.5, β 72.4, γ 71.8
Ta 0.321 0.712 0.418
Ta 0.817 0.945 0.190
Ta 0.168 0.058 0.768
Ta 0.673 0.293 0.529
Se 0.281 0.360 0.184
Se 0.787 0.711 0.822
O 0.109 0.758 0.244
O 0.959 0.672 0.605
O 0.607 0.771 0.242
O 0.237 0.924 0.550
O 0.485 0.850 0.825
O 0.925 0.845 0.902
O 0.025 0.092 0.025
O 0.779 0.524 0.943
O 0.422 0.425 0.334
O 0.518 0.550 0.577
O 0.998 0.332 0.343
O 0.848 0.213 0.712
O 0.740 0.066 0.405
O 0.356 0.230 0.691
O 0.471 0.140 0.145
Ta has 6 O at 1.84–2.35 Å; Se has 3 or 4 O at 1.60–1.76 Å.

The relaxation of Ta4Se2O15 on the coarser k-mesh, printed by the script:
step   energy/eV  volume/Å³  force/(eV/Å)  pressure/GPa  cycles
   1  -366.09812    286.764        0.7298         2.034       9
   2  -366.08493    292.533         0.722         0.858      15
   3  -366.13131    287.901        0.0498        -0.047      12
   4  -366.12102    288.214        0.1531        -0.457      12
   5  -366.13398    287.941        0.0199        -0.001      13

VASP's OSZICAR for Ta4Se2O15, on the final 5×3×3 k-mesh:
       N       E                     dE             d eps       ncg     rms          rms(c)
DAV:   1    -0.366178392363E+03   -0.36618E+03   -0.52258E+00  6296   0.160E+01    0.794E+01
DAV:   2    -0.366134300918E+03    0.44091E-01   -0.25098E-01  7448   0.335E+00    0.496E+01
DAV:   3    -0.366137848769E+03   -0.35479E-02   -0.58856E-02  7736   0.224E+00    0.130E+00
DAV:   4    -0.366134764542E+03    0.30842E-02   -0.98408E-03  7456   0.108E+00    0.420E-01
DAV:   5    -0.366134932808E+03   -0.16827E-03   -0.46186E-03  7560   0.367E-01    0.191E-01
DAV:   6    -0.366134878506E+03    0.54302E-04   -0.15674E-03  7432   0.376E-01    0.137E-01
DAV:   7    -0.366134786098E+03    0.92408E-04   -0.29844E-04  7576   0.180E-01    0.288E-02
DAV:   8    -0.366134788934E+03   -0.28355E-05   -0.55406E-05  5936   0.332E-02
   1 F= -.36613479E+03 E0= -.36613479E+03  d E =-.600743E-67

Ta4Se3O17, as DFT relaxed it:
P1; a 5.467, b 7.471, c 9.087, α 87.6, β 82.2, γ 74.8
Ta 0.739 0.018 0.599
Ta 0.006 0.674 0.876
Ta 0.403 0.851 0.110
Ta 0.362 0.693 0.506
Se 0.439 0.242 0.906
Se 0.947 0.420 0.570
Se 0.778 0.157 0.225
O 0.334 0.050 0.942
O 0.207 0.461 0.476
O 0.718 0.496 0.464
O 0.001 0.195 0.594
O 0.278 0.637 0.712
O 0.662 0.151 0.407
O 0.840 0.527 0.730
O 0.845 0.906 0.782
O 0.155 0.404 0.938
O 0.487 0.229 0.714
O 0.087 0.042 0.225
O 0.418 0.713 0.288
O 0.159 0.759 0.021
O 0.521 0.872 0.562
O 0.681 0.685 0.998
O 0.643 0.998 0.161
O 0.036 0.853 0.500
Ta has 6 O at 1.87–2.19 Å; Se has 3 or 4 O at 1.64–1.73 Å.

The relaxation of Ta4Se3O17 on the coarser k-mesh, printed by the script:
step   energy/eV  volume/Å³  force/(eV/Å)  pressure/GPa  cycles
   1  -393.91074    354.153        0.7885         2.096       9
   2  -393.88397    347.113        0.7182         2.687      13
   3  -393.95751     356.29        0.0528        -0.274      15
   4  -393.95033    354.574        0.1063        -0.174      13
   5  -393.95974    354.603        0.0283         0.159      13
   6  -393.96027    354.773        0.0176         0.067      13

VASP's OSZICAR for Ta4Se3O17, on the final 5×3×3 k-mesh:
       N       E                     dE             d eps       ncg     rms          rms(c)
DAV:   1    -0.394111839661E+03   -0.39411E+03   -0.57545E+00  6982   0.150E+01    0.806E+01
DAV:   2    -0.393964220525E+03    0.14762E+00   -0.54967E-01  8196   0.482E+00    0.487E+01
DAV:   3    -0.393971066077E+03   -0.68456E-02   -0.13208E-01  8796   0.353E+00    0.359E+00
DAV:   4    -0.393963292233E+03    0.77738E-02   -0.28406E-02  8452   0.170E+00    0.103E+00
DAV:   5    -0.393963544116E+03   -0.25188E-03   -0.11202E-02  8196   0.576E-01    0.312E-01
DAV:   6    -0.393963524642E+03    0.19473E-04   -0.30169E-03  9188   0.504E-01    0.153E-01
DAV:   7    -0.393963374228E+03    0.15041E-03   -0.58362E-04  8828   0.235E-01    0.148E-01
DAV:   8    -0.393963370172E+03    0.40564E-05   -0.14826E-04  7364   0.599E-02    0.140E-02
DAV:   9    -0.393963369361E+03    0.81064E-06   -0.44987E-06  3796   0.210E-02
   1 F= -.39396337E+03 E0= -.39396337E+03  d E =-.228148E-19

Ta2Se3O13, as DFT relaxed it:
P1; a 3.891, b 6.495, c 10.204, α 77.8, β 83.5, γ 89.9
Ta 0.832 0.929 0.974
Ta 0.174 0.322 0.335
Se 0.134 0.426 0.976
Se 0.213 0.991 0.644
Se 0.874 0.825 0.333
O 0.657 0.316 0.330
O 0.219 0.432 0.133
O 0.559 0.492 0.591
O 0.830 0.225 0.007
O 0.026 0.799 0.598
O 0.351 0.932 0.972
O 0.854 0.631 0.948
O 0.793 0.821 0.174
O 0.918 0.037 0.779
O 0.580 0.436 0.710
O 0.084 0.210 0.528
O 0.154 0.619 0.356
O 0.177 0.026 0.299
Ta has 6 O at 1.87–2.03 Å; Se has 3 O at 1.63–1.76 Å; O–O contacts of 1.21 Å.

The relaxation of Ta2Se3O13 on the coarser k-mesh, printed by the script:
step   energy/eV  volume/Å³  force/(eV/Å)  pressure/GPa  cycles
   1  -247.72129     251.03        0.7558         2.048      23
   2  -247.71254    246.035        0.6662         2.736      13
   3  -247.76648    250.927        0.1207        -0.085      14
   4  -247.76715    250.898        0.0596        -0.078      20
   5  -247.76922    250.067        0.0307          0.13      12
   6  -247.76979     250.36        0.0251        -0.029      12
   7  -247.77015    250.349        0.0299        -0.024      11
   8  -247.77028    250.165        0.0505         0.078      11
   9  -247.77059    250.308        0.0844         0.026      12
  10  -247.77085    250.397         0.076        -0.026      12
  11  -247.77094    250.353        0.0115        -0.031      11

VASP's OSZICAR for Ta2Se3O13, on the final 6×4×3 k-mesh:
       N       E                     dE             d eps       ncg     rms          rms(c)
DAV:   1     0.146969348709E+04    0.14697E+04   -0.69609E+04 12768   0.165E+03
DAV:   2    -0.119446643956E+03   -0.15891E+04   -0.14753E+04 20248   0.824E+02
DAV:   3    -0.305460925092E+03   -0.18601E+03   -0.18236E+03 19040   0.252E+02
DAV:   4    -0.313905514803E+03   -0.84446E+01   -0.83737E+01 20648   0.578E+01
DAV:   5    -0.314111607337E+03   -0.20609E+00   -0.20554E+00 19400   0.791E+00
DAV:   6    -0.314119517180E+03   -0.79098E-02   -0.79027E-02 20360   0.181E+00    0.447E+01
DAV:   7    -0.253506355349E+03    0.60613E+02   -0.12562E+01 17560   0.200E+01    0.368E+01
DAV:   8    -0.247943175002E+03    0.55632E+01   -0.49489E+01 19632   0.415E+01    0.285E+01
DAV:   9    -0.253863883797E+03   -0.59207E+01   -0.38053E+01 19260   0.442E+01    0.161E+01
DAV:  10    -0.247477679384E+03    0.63862E+01   -0.14629E+01 18984   0.278E+01    0.596E+00
DAV:  11    -0.247776086933E+03   -0.29841E+00   -0.24351E+00 18736   0.746E+00    0.415E+00
DAV:  12    -0.247811554317E+03   -0.35467E-01   -0.14456E-01 21304   0.214E+00    0.407E+00
DAV:  13    -0.247825727572E+03   -0.14173E-01   -0.11777E-02 20200   0.651E-01    0.406E+00
DAV:  14    -0.247789767676E+03    0.35960E-01   -0.28027E-02 18608   0.126E+00    0.218E+00
DAV:  15    -0.247778880900E+03    0.10887E-01   -0.20619E-02 19456   0.104E+00    0.624E-01
DAV:  16    -0.247774920708E+03    0.39602E-02   -0.69354E-03 20232   0.572E-01    0.842E-01
DAV:  17    -0.247774143934E+03    0.77677E-03   -0.21577E-03 19544   0.305E-01    0.362E-01
DAV:  18    -0.247774169311E+03   -0.25377E-04   -0.20054E-04 19472   0.835E-02    0.131E-01
DAV:  19    -0.247774098702E+03    0.70609E-04   -0.24014E-04 19264   0.112E-01    0.544E-02
DAV:  20    -0.247774105724E+03   -0.70221E-05   -0.19566E-05 11744   0.300E-02    0.271E-02
DAV:  21    -0.247774101994E+03    0.37297E-05   -0.15643E-05 11592   0.356E-02
   1 F= -.24777410E+03 E0= -.24777410E+03  d E =-.877479E-12  mag=     2.0000

Ta2Se3O12, as DFT relaxed it:
P1; a 3.853, b 7.752, c 7.770, α 89.2, β 88.4, γ 76.8
Ta 0.112 0.282 0.750
Ta 0.923 0.706 0.004
Se 0.148 0.853 0.614
Se 0.080 0.082 0.176
Se 0.757 0.464 0.363
O 0.894 0.861 0.797
O 0.425 0.725 0.041
O 0.019 0.545 0.217
O 0.160 0.168 0.980
O 0.721 0.263 0.252
O 0.799 0.957 0.121
O 0.087 0.385 0.502
O 0.626 0.279 0.727
O 0.469 0.679 0.626
O 0.026 0.506 0.863
O 0.922 0.872 0.440
O 0.285 0.042 0.634
Ta has 6 O at 1.87–2.11 Å; Se has 3 or 4 O at 1.61–1.82 Å.

The relaxation of Ta2Se3O12 on the coarser k-mesh, printed by the script:
step   energy/eV  volume/Å³  force/(eV/Å)  pressure/GPa  cycles
   1  -241.70469    225.712        0.7397         2.552      10
   2  -241.68863    230.255        0.7576         1.192      12
   3  -241.76148    225.726        0.2324         0.121      11
   4  -241.76175    225.965         0.159        -0.307      11
   5  -241.76924     226.08         0.081        -0.005      14
   6   -241.7695    225.957        0.0661        -0.025      13
   7  -241.77029    225.888        0.0418        -0.034      11
   8  -241.77043    225.916         0.021         -0.05      11
   9  -241.77054    225.856        0.0095        -0.024      12

VASP's OSZICAR for Ta2Se3O12, on the final 6×3×3 k-mesh:
       N       E                     dE             d eps       ncg     rms          rms(c)
DAV:   1    -0.241828664604E+03   -0.24183E+03   -0.35399E+00  6432   0.160E+01    0.583E+01
DAV:   2    -0.241772147591E+03    0.56517E-01   -0.26594E-01  6896   0.436E+00    0.359E+01
DAV:   3    -0.241774532510E+03   -0.23849E-02   -0.71622E-02  7464   0.301E+00    0.171E+00
DAV:   4    -0.241770339861E+03    0.41926E-02   -0.17433E-02  6968   0.154E+00    0.701E-01
DAV:   5    -0.241770329317E+03    0.10544E-04   -0.52126E-03  6832   0.491E-01    0.218E-01
DAV:   6    -0.241770286075E+03    0.43242E-04   -0.10389E-03  7032   0.380E-01    0.914E-02
DAV:   7    -0.241770230761E+03    0.55314E-04   -0.18409E-04  6728   0.173E-01    0.101E-01
DAV:   8    -0.241770230115E+03    0.64536E-06   -0.63891E-05  6312   0.464E-02    0.120E-02
DAV:   9    -0.241770227345E+03    0.27701E-05   -0.25254E-06  2912   0.219E-02
   1 F= -.24177023E+03 E0= -.24177023E+03  d E =-.819072E-22

TaSeO5, as DFT relaxed it:
P1; a 5.252, b 6.496, c 7.082, α 107.5, β 111.7, γ 97.8
Ta 0.018 0.025 0.994
Ta 0.434 0.550 0.509
Se 0.407 0.157 0.727
Se 0.618 0.862 0.245
O 0.233 0.250 0.287
O 0.786 0.778 0.726
O 0.532 0.621 0.273
O 0.852 0.839 0.141
O 0.319 0.853 0.040
O 0.731 0.084 0.465
O 0.715 0.179 0.947
O 0.178 0.690 0.520
O 0.207 0.189 0.873
O 0.486 0.426 0.746
Ta has 5 or 6 O at 1.74–2.11 Å, not counting any longer bonds; Se has 3 or 4 O at 1.61–1.73 Å.

The relaxation of TaSeO5 on the coarser k-mesh, printed by the script:
step   energy/eV  volume/Å³  force/(eV/Å)  pressure/GPa  cycles
   1    -212.933    216.862        0.2367         -0.44       8
   2  -212.95548    212.539        0.2221         0.229      11
   3  -212.97667    208.139        0.2136          0.08      13
   4    -212.977    206.687        0.1802         0.273      11
   5  -212.98216    206.645        0.0843         0.159      10
   6  -212.98295    206.874        0.1074        -0.082      12
   7  -212.98426    206.423        0.0552        -0.054      10
   8  -212.98445    205.149        0.1034          0.19      11
   9  -212.98579    205.525        0.0395         0.038      12
  10  -212.98592    205.601        0.0472        -0.047      12
  11  -212.98608    205.649        0.0158         -0.03      11

VASP's OSZICAR for TaSeO5, on the final 5×4×4 k-mesh:
       N       E                     dE             d eps       ncg     rms          rms(c)
DAV:   1    -0.213003188740E+03   -0.21300E+03   -0.30040E+00  7584   0.160E+01    0.568E+01
DAV:   2    -0.212984152099E+03    0.19037E-01   -0.14029E-01  8744   0.380E+00    0.353E+01
DAV:   3    -0.212988263657E+03   -0.41116E-02   -0.38811E-02  9320   0.185E+00    0.117E+00
DAV:   4    -0.212985740480E+03    0.25232E-02   -0.62951E-03  9096   0.103E+00    0.358E-01
DAV:   5    -0.212985793724E+03   -0.53244E-04   -0.18237E-03  8916   0.314E-01    0.189E-01
DAV:   6    -0.212985744927E+03    0.48797E-04   -0.17392E-04  8496   0.143E-01    0.872E-02
DAV:   7    -0.212985741817E+03    0.31102E-05   -0.43553E-05  8508   0.455E-02    0.343E-02
DAV:   8    -0.212985740650E+03    0.11673E-05   -0.48674E-06  4368   0.340E-02
   1 F= -.21298574E+03 E0= -.21298574E+03  d E =-.279680E-42

SeO2, as DFT relaxed it:
P42/mbc; a 8.278, b 8.278, c 5.065, α 90.0, β 90.0, γ 90.0
Se 8h 0.293 0.365 0.500
O 8h 0.328 0.559 0.500
O 8g 0.137 0.363 0.250
Se has 3 O at 1.64–1.81 Å.

The relaxation of SeO2 on the coarser k-mesh, printed by the script:
step   energy/eV  volume/Å³  force/(eV/Å)  pressure/GPa  cycles
   1   -223.5078    369.929         0.175        -1.127       9
   2  -223.56247    362.568        0.1992        -0.754      12
   3  -223.62285    347.287        0.0813         0.202      11
   4  -223.62374    347.027        0.0134         0.024      10

VASP's OSZICAR for SeO2, on the final 5×3×3 k-mesh:
       N       E                     dE             d eps       ncg     rms          rms(c)
DAV:   1    -0.223659881983E+03   -0.22366E+03   -0.29389E+00  2592   0.151E+01    0.148E+00
DAV:   2    -0.223638840662E+03    0.21041E-01   -0.26372E-01  2880   0.392E+00    0.798E-01
DAV:   3    -0.223638977102E+03   -0.13644E-03   -0.38000E-02  2712   0.102E+00    0.448E-01
DAV:   4    -0.223639726050E+03   -0.74895E-03   -0.10246E-02  2896   0.667E-01    0.141E-01
DAV:   5    -0.223639560886E+03    0.16516E-03   -0.96161E-04  2992   0.438E-01    0.461E-02
DAV:   6    -0.223639622071E+03   -0.61185E-04   -0.35070E-04  2744   0.103E-01    0.237E-02
DAV:   7    -0.223639632326E+03   -0.10255E-04   -0.19171E-05  1792   0.562E-02    0.816E-03
DAV:   8    -0.223639634572E+03   -0.22461E-05   -0.16170E-05  1200   0.404E-02
   1 F= -.22363963E+03 E0= -.22363963E+03  d E =-.484767E-21

O, as DFT relaxed it:
C2/m; a 5.628, b 3.272, c 4.215, α 90.0, β 121.6, γ 90.0
O 4i 0.521 0.500 0.156
O–O contacts of 1.21 Å.

The relaxation of O on the coarser k-mesh, printed by the script:
step  energy/eV  volume/Å³  force/(eV/Å)  pressure/GPa  cycles
   1    -11.602     37.096        1.6861          -3.3      19
   2   -11.6032     36.359        1.6812        -3.323      12
   3   -11.6108     32.084        1.4125         -2.62      13
   4  -11.61164     31.813        1.3278         3.004      12
   5  -11.62405     36.474        0.3525        -0.935      14
   6  -11.62739     34.811        0.1658        -0.515      12
   7  -11.62689     31.366        0.0635          0.44      13
   8  -11.63092     33.064        0.2554        -0.515      13
   9  -11.63252     32.194          0.31        -0.506      11
  10  -11.63317      32.34        0.2846         0.635      12
  11  -11.63546     32.888        0.1296        -0.302      12
  12  -11.63578     32.996        0.1049        -0.259      11
  13  -11.63597     33.188        0.0408        -0.013      12
  14  -11.63599     33.132        0.0681        -0.212      12
  15  -11.63602     33.067        0.0033        -0.077      12

VASP's OSZICAR for O, on the final 13×12×9 k-mesh:
       N       E                     dE             d eps       ncg     rms          rms(c)
DAV:   1     0.924235187546E+02    0.92424E+02   -0.59968E+03 53452   0.733E+02
DAV:   2    -0.907791549631E+01   -0.10150E+03   -0.86574E+02 66642   0.289E+02
DAV:   3    -0.157691580353E+02   -0.66912E+01   -0.65895E+01 77135   0.691E+01
DAV:   4    -0.158821616989E+02   -0.11300E+00   -0.11291E+00 70098   0.115E+01
DAV:   5    -0.158847937027E+02   -0.26320E-02   -0.26316E-02 74327   0.192E+00
DAV:   6    -0.158848735420E+02   -0.79839E-04   -0.79832E-04 71868   0.349E-01    0.607E+00
DAV:   7    -0.115517171239E+02    0.43332E+01   -0.76151E-01 62070   0.124E+01    0.411E+00
DAV:   8    -0.116418191329E+02   -0.90102E-01   -0.29687E-01 72993   0.553E+00    0.193E+00
DAV:   9    -0.116138669820E+02    0.27952E-01   -0.87754E-02 82262   0.281E+00    0.983E-01
DAV:  10    -0.116348087841E+02   -0.20942E-01   -0.29323E-02 63256   0.196E+00    0.320E-01
DAV:  11    -0.116356508221E+02   -0.84204E-03   -0.21245E-03 70067   0.524E-01    0.127E-01
DAV:  12    -0.116357506184E+02   -0.99796E-04   -0.32597E-04 62289   0.226E-01    0.687E-02
DAV:  13    -0.116358714025E+02   -0.12078E-03   -0.10593E-04 60684   0.107E-01    0.123E-02
DAV:  14    -0.116358758479E+02   -0.44454E-05   -0.63748E-06 76452   0.201E-02    0.783E-03
DAV:  15    -0.116358775286E+02   -0.16807E-05   -0.58867E-06 61994   0.245E-02    0.395E-03
DAV:  16    -0.116358774535E+02    0.75158E-07   -0.82432E-07 63200   0.829E-03
   1 F= -.11635877E+02 E0= -.11635877E+02  d E =-.857000E-19  mag=     2.0000

The lowest states of the two searches for SeO3, in the potential:
group  atoms  Å³/atom  meV/atom
P1        32    16.41       0.0
P-1       32    15.88       0.8
P1        32    16.02       1.7
P1        32    16.32       1.7
P1        64    16.37       2.8
P1        32    16.47       3.0
P1        32    16.49       3.1
P1        32    16.28       3.2
P1        32    15.82       3.4
P1        32    16.57       3.7
P1        32    15.94       3.8
P1        32    16.28       4.2

The lowest of them:
P1; a 6.799, b 6.810, c 11.495, α 86.3, β 83.0, γ 84.7
Se 0.129 0.705 0.363
Se 0.064 0.187 0.653
Se 0.070 0.750 0.739
Se 0.695 0.801 0.304
Se 0.592 0.250 0.359
Se 0.524 0.729 0.656
Se 0.607 0.271 0.710
Se 0.171 0.285 0.277
O 0.861 0.696 0.404
O 0.024 0.006 0.773
O 0.108 0.774 0.597
O 0.140 0.547 0.242
O 0.751 0.530 0.047
O 0.287 0.297 0.936
O 0.679 0.406 0.999
O 0.187 0.425 0.989
O 0.527 0.645 0.330
O 0.527 0.474 0.616
O 0.325 0.714 0.773
O 0.137 0.910 0.287
O 0.439 0.254 0.243
O 0.702 0.717 0.737
O 0.451 0.117 0.684
O 0.583 0.988 0.400
O 0.036 0.860 0.025
O 0.562 0.937 0.958
O 0.969 0.024 0.049
O 0.486 0.927 0.059
O 0.152 0.283 0.418
O 0.814 0.189 0.609
O 0.041 0.378 0.730
O 0.801 0.257 0.277
Se has 3 O at 1.61–1.83 Å; O–O contacts of 1.21 Å.

The lowest states of the two searches for Ta4Se3O17, in the potential:
group  atoms  Å³/atom  meV/atom
P1        24    14.76       0.0
P1        24    14.85      19.2
P1        24    15.18      26.0
P1        24    15.20      28.5
P1        24    15.02      30.0
P1        48    15.07      32.9
P1        24    13.97      43.2
P1        24    14.60      44.3
P1        24    13.95      49.9
P1        24    13.90      50.2
P1        24    13.76      51.8
P1        48    13.73      52.2

The lowest of them:
P1; a 5.465, b 7.465, c 9.083, α 87.5, β 82.1, γ 74.8
Ta 0.740 0.019 0.599
Ta 0.008 0.674 0.876
Ta 0.406 0.849 0.111
Ta 0.361 0.695 0.507
Se 0.436 0.241 0.905
Se 0.944 0.422 0.571
Se 0.778 0.154 0.225
O 0.335 0.049 0.943
O 0.201 0.465 0.477
O 0.715 0.495 0.466
O 0.998 0.199 0.597
O 0.280 0.638 0.712
O 0.666 0.152 0.407
O 0.841 0.530 0.728
O 0.845 0.906 0.780
O 0.154 0.402 0.936
O 0.485 0.227 0.714
O 0.084 0.038 0.224
O 0.418 0.710 0.287
O 0.162 0.757 0.019
O 0.527 0.871 0.559
O 0.683 0.686 0.999
O 0.638 0.998 0.164
O 0.041 0.857 0.500
Ta has 6 O at 1.85–2.19 Å; Se has 3 or 4 O at 1.63–1.72 Å.

The lowest states of the two searches for Ta4Se2O15, in the potential:
group  atoms  Å³/atom  meV/atom
P1        21    13.65       0.0
P1        21    13.66       0.0
P1        42    13.75       4.2
P1        21    14.34      12.0
P1        21    13.27      15.6
P-1       42    13.11      16.8
P1        21    13.43      20.6
P1        21    13.45      22.4
P1        21    13.45      22.4
P1        42    14.39      23.9
P1        21    12.94      26.4
P1        42    13.76      35.2

The lowest of them:
P1; a 5.465, b 7.582, c 7.646, α 82.5, β 72.4, γ 71.8
Ta 0.321 0.712 0.418
Ta 0.818 0.946 0.190
Ta 0.168 0.057 0.768
Ta 0.675 0.294 0.528
Se 0.282 0.359 0.185
Se 0.786 0.712 0.822
O 0.107 0.757 0.245
O 0.959 0.672 0.608
O 0.604 0.773 0.242
O 0.235 0.924 0.550
O 0.485 0.847 0.824
O 0.920 0.847 0.902
O 0.027 0.092 0.024
O 0.779 0.527 0.945
O 0.421 0.425 0.335
O 0.519 0.549 0.577
O 0.000 0.332 0.342
O 0.848 0.213 0.711
O 0.740 0.067 0.403
O 0.358 0.227 0.690
O 0.471 0.141 0.145
Ta has 6 O at 1.83–2.34 Å; Se has 3 or 4 O at 1.59–1.74 Å.

The lowest states of the two searches for Ta2Se3O12, in the potential:
group  atoms  Å³/atom  meV/atom
P1        17    13.28       0.0
P1        17    13.28       0.0
P1        34    14.41       2.5
P1        17    13.08       3.3
P1        17    13.08       3.3
P1        17    14.73       6.2
P1        34    14.52       9.7
P2        17    14.46      10.2
P1        17    13.57      20.7
P1        17    13.62      23.3
P1        34    13.25      23.7
P1        34    13.21      24.6

The lowest of them:
P1; a 3.885, b 7.704, c 7.753, α 89.3, β 88.5, γ 76.7
Ta 0.086 0.281 0.749
Ta 0.911 0.706 0.003
Se 0.149 0.853 0.616
Se 0.082 0.083 0.174
Se 0.765 0.463 0.359
O 0.898 0.862 0.797
O 0.429 0.724 0.039
O 0.024 0.546 0.217
O 0.165 0.167 0.981
O 0.729 0.265 0.249
O 0.806 0.957 0.122
O 0.086 0.383 0.500
O 0.622 0.279 0.730
O 0.467 0.680 0.627
O 0.026 0.506 0.861
O 0.923 0.872 0.444
O 0.285 0.041 0.637
Ta has 6 O at 1.82–2.10 Å; Se has 3 or 4 O at 1.60–1.81 Å.

The lowest states of the two searches for Ta2Se3O13, in the potential:
group  atoms  Å³/atom  meV/atom
P1        18    13.95       0.0
P1        18    14.01       0.5
P1        36    13.99       0.6
P1        18    13.91       1.1
P1        18    13.96       1.3
P1        18    14.05       1.3
P1        18    13.60      18.7
P1        36    15.42      19.3
P1        18    13.65      20.5
P1        18    15.11      21.1
P1        18    15.20      21.7
P1        18    15.71      24.0

The lowest of them:
P1; a 3.912, b 6.473, c 10.224, α 77.3, β 83.8, γ 89.9
Ta 0.824 0.934 0.973
Ta 0.189 0.319 0.335
Se 0.132 0.430 0.978
Se 0.207 0.988 0.646
Se 0.882 0.823 0.330
O 0.658 0.314 0.332
O 0.212 0.428 0.135
O 0.565 0.489 0.589
O 0.833 0.230 0.003
O 0.021 0.796 0.601
O 0.354 0.936 0.971
O 0.854 0.634 0.951
O 0.803 0.825 0.172
O 0.919 0.038 0.778
O 0.553 0.436 0.710
O 0.085 0.206 0.527
O 0.158 0.618 0.353
O 0.180 0.023 0.301
Ta has 6 O at 1.83–2.08 Å; Se has 3 O at 1.61–1.75 Å; O–O contacts of 1.20 Å.

The lowest states of the two searches for Ta2SeO9, in the potential:
group  atoms  Å³/atom  meV/atom
P1        48    13.60       0.0
P1        48    13.60       0.0
P1        24    13.95       2.2
P1        48    13.52       3.7
P1        48    13.87       5.1
P1        48    13.85       6.1
P1        48    13.85       6.1
P1        48    13.93       8.2
P1        48    13.93       8.2
P1        48    14.06       8.3
P1        48    14.06       8.3
P1        24    14.02      10.2

The lowest of them:
P1; a 5.480, b 9.884, c 12.998, α 71.8, β 89.2, γ 77.8
Ta 0.981 0.008 0.750
Ta 0.589 0.717 0.818
Ta 0.366 0.288 0.690
Ta 0.173 0.432 0.918
Ta 0.078 0.976 0.254
Ta 0.685 0.683 0.323
Ta 0.478 0.245 0.190
Ta 0.299 0.405 0.391
Se 0.910 0.094 0.989
Se 0.710 0.574 0.614
Se 0.900 0.126 0.462
Se 0.745 0.579 0.086
O 0.129 0.725 0.513
O 0.874 0.031 0.589
O 0.646 0.050 0.010
O 0.909 0.266 0.962
O 0.148 0.756 0.595
O 0.053 0.030 0.893
O 0.856 0.550 0.854
O 0.604 0.709 0.977
O 0.273 0.862 0.767
O 0.774 0.863 0.794
O 0.360 0.572 0.873
O 0.652 0.714 0.662
O 0.660 0.159 0.740
O 0.272 0.331 0.822
O 0.991 0.479 0.633
O 0.509 0.480 0.672
O 0.151 0.165 0.688
O 0.412 0.343 0.539
O 0.228 0.710 0.124
O 0.111 0.999 0.097
O 0.623 0.196 0.399
O 0.058 0.246 0.459
O 0.129 0.762 0.035
O 0.047 0.005 0.407
O 0.022 0.550 0.377
O 0.636 0.660 0.484
O 0.370 0.808 0.294
O 0.859 0.845 0.288
O 0.542 0.514 0.342
O 0.764 0.670 0.171
O 0.824 0.154 0.206
O 0.258 0.352 0.264
O 0.019 0.505 0.058
O 0.583 0.459 0.135
O 0.350 0.082 0.243
O 0.366 0.297 0.046
Ta has 5 or 6 O at 1.81–2.35 Å, not counting any longer bonds; Se has 4 O at 1.59–1.68 Å; O–O contacts of 1.20–1.21 Å.
